# HSE06 under pressure for S2: LiAgH2O2

Its self-consistent runs, the preliminary ones and those for corrections included. Energies and band edges depend on the cutoff and k-points, and different programs and functionals share no zero. A gap that is reported also takes in k-points off these meshes
| Program | Functional | Cutoff (eV) | Cell | Å³/atom | k-points | Energy (eV) | Band edges on its mesh (eV) | Pressure (GPa) | Largest force (eV/Å) |
| --- | --- | --- | --- | --- | --- | --- | --- | --- | --- |
| Our DFT code | r2scan+rvv10 | 500 | Li4Ag4O8H8 | 9.223 | 63 | −35909.16081 | 6.1930 8.1896 | −0.182 | 0.0011 |
| Our DFT code | r2scan+rvv10 | 500 | Li4Ag4O8H8 | 9.316 | 63 | −35909.14673 | 6.0435 8.0224 | −0.861 | 0.0020 |
| Our DFT code | r2scan+rvv10 | 500 | Li4Ag4O8H8 | 9.316 | 63 | −35909.15573 | 6.0799 8.0656 | −0.555 | 0.0026 |
| Our DFT code | r2scan+rvv10 | 500 | Li4Ag4O8H8 | 9.316 | 63 | −35909.15130 | 6.0520 8.0741 | −0.624 | 0.0006 |
| Our DFT code | r2scan+rvv10 | 500 | Li4Ag4O8H8 | 9.223 | 63 | −35909.15886 | 6.2012 8.2079 | −0.104 | 0.0020 |
| Our DFT code | r2scan+rvv10 | 500 | Li4Ag4O8H8 | 9.041 | 63 | −35909.15152 | 6.4505 8.4459 | 0.782 | 0.0013 |
| Our DFT code | r2scan+rvv10 | 500 | Li4Ag4O8H8 | 9.410 | 63 | −35909.14498 | 5.9405 7.9387 | −1.031 | 0.0018 |
| Our DFT code | hse06 | 500 | Li4Ag4O8H8 | 9.223 | 20 | −35864.86281 | 5.5304 8.5772 |  |  |
| Our DFT code | r2scan+rvv10 | 500 | Li4Ag4O8H8 | 9.041 | 18 | −35909.15155 | 6.4504 8.4459 |  |  |
| Our DFT code | r2scan+rvv10 | 500 | Li4Ag4O8H8 | 9.223 | 18 | −35909.16087 | 6.1930 8.1895 |  |  |
| Our DFT code | r2scan+rvv10 | 500 | Li4Ag4O8H8 | 9.410 | 17 | −35909.14479 | 5.9094 7.9387 |  |  |
| Our DFT code | hse06 | 500 | Li4Ag4O8H8 | 9.041 | 20 | −35864.77722 | 5.7894 8.8178 |  |  |
| Our DFT code | hse06 | 500 | Li4Ag4O8H8 | 9.223 | 20 | −35864.86347 | 5.5293 8.5638 |  |  |
| Our DFT code | hse06 | 500 | Li4Ag4O8H8 | 9.410 | 20 | −35864.92630 | 5.2730 8.3154 |  |  |
